# Self-consistent phonons for F1-8: Cs3MgZnNiF9

Its self-consistent runs, the preliminary ones and those for corrections included. Energies and band edges depend on the cutoff and k-points, and different programs and functionals share no zero. A gap that is reported also takes in k-points off these meshes
| Program | Functional | Cutoff (eV) | Cell | Å³/atom | k-points | Energy (eV) | Band edges on its mesh (eV) | Pressure (GPa) | Largest force (eV/Å) |
| --- | --- | --- | --- | --- | --- | --- | --- | --- | --- |
| Our DFT code | r2scan+rvv10 (spin) | 500 | Cs6Mg2Zn2Ni2F18 | 15.869 | 11 | −70898.55021 | 5.1601 8.7783 | −0.026 | 0.0607 |
| Our DFT code | r2scan+rvv10 (spin) | 500 | Cs6Mg2Zn2Ni2F18 | 15.866 | 11 | −70898.55177 | 5.1792 8.8012 | −0.001 | 0.0083 |
| Our DFT code | r2scan+rvv10 (spin) | 500 | Cs6Mg2Zn2Ni2F18 | 15.866 | 31 | −70898.55169 | 5.1792 8.8012 | −0.001 | 0.0083 |
| Our DFT code | r2scan+rvv10 (spin) | 500 | Cs6Mg2Zn2Ni2F18 | 15.866 | 6 | −70898.55188 | 5.1760 8.8144 | −0.002 | 0.0083 |
| Our DFT code | r2scan+rvv10 (spin) | 500 | Cs18Mg6Zn6Ni6F54 | 16.167 | 2 | −212691.58359 | 5.3486 8.0173 | −0.279 | 2.0729 |
| Our DFT code | r2scan+rvv10 (spin) | 500 | Cs18Mg6Zn6Ni6F54 | 16.167 | 2 | −212692.00619 | 5.3721 8.0522 | −0.298 | 1.6348 |
| Our DFT code | r2scan+rvv10 (spin) | 500 | Cs18Mg6Zn6Ni6F54 | 16.167 | 2 | −212691.48758 | 5.4896 8.1283 | 0.252 | 1.9790 |
| Our DFT code | r2scan+rvv10 (spin) | 500 | Cs18Mg6Zn6Ni6F54 | 16.167 | 2 | −212691.36490 | 5.1899 7.5004 | −0.294 | 2.6394 |
| Our DFT code | r2scan+rvv10 (spin) | 500 | Cs18Mg6Zn6Ni6F54 | 16.167 | 2 | −212692.21571 | 5.2407 8.1168 | −0.607 | 2.2904 |
| Our DFT code | r2scan+rvv10 (spin) | 500 | Cs18Mg6Zn6Ni6F54 | 16.167 | 2 | −212692.30429 | 5.0355 8.2155 | −0.381 | 2.1316 |
| Our DFT code | r2scan+rvv10 (spin) | 500 | Cs18Mg6Zn6Ni6F54 | 16.167 | 2 | −212691.09635 | 5.7043 8.2356 | 0.220 | 3.4344 |
| Our DFT code | r2scan+rvv10 (spin) | 500 | Cs18Mg6Zn6Ni6F54 | 16.167 | 2 | −212691.60187 | 5.0168 7.9862 | −0.533 | 1.7614 |
| Our DFT code | r2scan+rvv10 (spin) | 500 | Cs18Mg6Zn6Ni6F54 | 16.167 | 2 | −212691.66306 | 5.3171 7.9002 | 0.049 | 1.6489 |
| Our DFT code | r2scan+rvv10 (spin) | 500 | Cs18Mg6Zn6Ni6F54 | 16.167 | 2 | −212691.43848 | 5.3521 8.0993 | −0.015 | 2.2543 |
| Our DFT code | r2scan+rvv10 (spin) | 500 | Cs18Mg6Zn6Ni6F54 | 16.167 | 2 | −212691.05574 | 5.0998 7.9935 | −0.448 | 2.0098 |
| Our DFT code | r2scan+rvv10 (spin) | 500 | Cs18Mg6Zn6Ni6F54 | 16.167 | 2 | −212691.56536 | 5.4497 8.0233 | −0.556 | 2.0326 |
| Our DFT code | r2scan+rvv10 (spin) | 500 | Cs18Mg6Zn6Ni6F54 | 16.167 | 2 | −212691.47564 | 5.5136 8.1668 | 0.225 | 2.2755 |
| Our DFT code | r2scan+rvv10 (spin) | 500 | Cs18Mg6Zn6Ni6F54 | 16.167 | 2 | −212691.48303 | 5.6028 7.7380 | −0.344 | 2.0495 |
